# Thermal conductivity of the lattice: RbMgAuBr4, polymorph S10

The nominal charges in RbMgAuBr4 are Rb +1, Mg +2, Au +1 and Br -1.

Thermal conductivity of the lattice of polymorph S10, from three-phonon and isotope scattering in the learned potential (phono3py, relaxation times, with the terms between branches)
| T (K) | Mean over directions (W/(m K)) | Share from coherence between branches |
| --- | --- | --- |
| 100 | 0.773 | 10% |
| 200 | 0.463 | 24% |
| 300 | 0.366 | 36% |
| 600 | 0.276 | 57% |
| 900 | 0.251 | 69% |

At 300 K, in W/(m K)
| Mean | Error bar | Along a | Along b | Along c | Mean with 30 nm grains |
| --- | --- | --- | --- | --- | --- |
| 0.37 | ±0.04 | 0.413 | 0.287 | 0.365 | 0.320 |

Sources of the error bar of S10, added in quadrature
| Source | Arithmetic | Change (W/(m K)) |
| --- | --- | --- |
| Mesh, carried on to an endless one | (0.366 − 0.352)/(∛(567/245) − 1) | 0.043 |
| Range of the constants | 0.356 − 0.352 | 0.004 |

Diffusivity κ/C and effusivity √(κC) of S10, from the mean conductivity and the harmonic heat capacity
| T (K) | κ (W/(m K)) | C (MJ/(m³ K)) | Diffusivity (mm²/s) | Effusivity (W √s/(m² K)) |
| --- | --- | --- | --- | --- |
| 100 | 0.773 | 1.05 | 0.737 | 900 |
| 300 | 0.366 | 1.30 | 0.282 | 690 |
| 600 | 0.276 | 1.33 | 0.208 | 610 |

The modes of S10 at 300 K, with medians weighted by the heat carried as particles
| Median frequency (THz) | Speed (km/s) | Lifetime (ps) | Mean free path (nm) |
| --- | --- | --- | --- |
| 0.8 | 0.85 | 4.6 | 3.1 |

Anharmonicity of S10
| T (K) | Width ÷ frequency, capped at 100%, mean by heat capacity | Heat capacity in overdamped modes | Anharmonic share of the rms force |
| --- | --- | --- | --- |
| 100 | 1.8% | 0.0% | 21% |
| 300 | 5.3% | 0.0% | 35% |
| 600 | 10.6% | 0.0% | 45% |

Limits and warnings
The bar is the mean's alone, and covers the mesh and the range of the third-order constants, but those constants weren't tested against DFT for S10. It doesn't cover the harmonic supercell's size, four-phonon scattering, the shift of frequencies with temperature or defects, which may matter more.
In S10 45% of the rms force at 600 K isn't harmonic, so its values at that temperature and above are rough.
For Rb in S10 45% of the rms force isn't harmonic at 300 K, so that element's motion is rough from there.
No separate long-range electric term is added to the phonons, so the splitting of longitudinal from transverse optical modes is missing at Γ and rough near it.
The values are for a perfect crystal, and assume that the phase survives at each temperature.

Wall time and hardware
The test of anharmonicity, the third-order constants and phono3py's three runs, in the learned potential, for S10 (14 atoms in the cell): 520 s on one H100 and 20 CPU cores, both shared with up to five other calculations.


The mesh misses the longest sound waves, which its part of the bar doesn't cover. In other structures that left the conductivity
  too low as a rule, most of all when cold. The Lorentzian lines also overstate the terms between branches, by up to 3% of the
  mean at 300 K in a rough test with damped oscillators, and by more when hot.